# A pull to the peak of the stress for S4: Sr2HSN

Its self-consistent runs. A gap that is reported also takes in k-points off these meshes
| Program | Functional | Cutoff (eV) | Cell | Å³/atom | k-points | Energy (eV) | Band edges on its mesh (eV) | Pressure (GPa) | Largest force (eV/Å) |
| --- | --- | --- | --- | --- | --- | --- | --- | --- | --- |
| Our DFT code | r2scan+rvv10 | 500 | Sr4N2H2S2 | 19.367 | 24 | −16840.86667 | 6.2081 9.1131 | −0.364 | 0.0018 |
| Our DFT code | r2scan+rvv10 | 500 | Sr4N2H2S2 | 19.589 | 24 | −16840.85819 | 6.0907 9.0040 | −1.014 | 0.0014 |
| Our DFT code | r2scan+rvv10 | 500 | Sr4N2H2S2 | 19.529 | 24 | −16840.86385 | 6.1469 9.0330 | −0.816 | 0.0020 |
| Our DFT code | r2scan+rvv10 | 500 | Sr4N2H2S2 | 19.382 | 24 | −16840.86719 | 6.2095 9.1054 | −0.405 | 0.0012 |
| Our DFT code | r2scan+rvv10 | 500 | Sr4N2H2S2 | 19.668 | 24 | −16840.77943 | 6.1022 9.0304 | −0.847 | 0.0017 |
| Our DFT code | r2scan+rvv10 | 500 | Sr4N2H2S2 | 19.757 | 24 | −16840.78583 | 6.0198 8.9909 | −1.123 | 0.0010 |
| Our DFT code | r2scan+rvv10 | 500 | Sr4N2H2S2 | 19.745 | 24 | −16840.78585 | 6.0273 8.9964 | −1.088 | 0.0009 |
| Our DFT code | r2scan+rvv10 | 500 | Sr4N2H2S2 | 19.479 | 24 | −16840.84763 | 6.1700 9.0811 | −0.572 | 0.0017 |
| Our DFT code | r2scan+rvv10 | 500 | Sr4N2H2S2 | 19.506 | 24 | −16840.84828 | 6.1453 9.0684 | −0.657 | 0.0012 |
| Our DFT code | r2scan+rvv10 | 500 | Sr4N2H2S2 | 19.629 | 24 | −16840.82093 | 6.0839 9.0309 | −0.892 | 0.0020 |
| Our DFT code | r2scan+rvv10 | 500 | Sr4N2H2S2 | 19.751 | 24 | −16840.78585 | 6.0246 8.9935 | −1.103 | 0.0006 |
| Our DFT code | r2scan+rvv10 | 500 | Sr4N2H2S2 | 19.872 | 24 | −16840.74377 | 5.9667 8.9563 | −1.295 | 0.0075 |
| Our DFT code | r2scan+rvv10 | 500 | Sr4N2H2S2 | 19.991 | 24 | −16840.69537 | 5.9152 8.9162 | −1.477 | 0.0073 |
| Our DFT code | r2scan+rvv10 | 500 | Sr4N2H2S2 | 19.983 | 24 | −16840.69540 | 5.9225 8.9215 | −1.452 | 0.0042 |
| Our DFT code | r2scan+rvv10 | 500 | Sr4N2H2S2 | 20.093 | 24 | −16840.64125 | 5.8893 8.8292 | −1.600 | 0.0055 |
| Our DFT code | r2scan+rvv10 | 500 | Sr4N2H2S2 | 20.202 | 24 | −16840.58186 | 5.8575 8.7375 | −1.732 | 0.0058 |
| Our DFT code | r2scan+rvv10 | 500 | Sr4N2H2S2 | 20.213 | 24 | −16840.58190 | 5.8499 8.7311 | −1.763 | 0.0084 |
| Our DFT code | r2scan+rvv10 | 500 | Sr4N2H2S2 | 20.331 | 24 | −16840.51777 | 5.8106 8.6318 | −1.900 | 0.0047 |
| Our DFT code | r2scan+rvv10 | 500 | Sr4N2H2S2 | 20.448 | 24 | −16840.44931 | 5.7728 8.5344 | −2.033 | 0.0043 |
| Our DFT code | r2scan+rvv10 | 500 | Sr4N2H2S2 | 20.564 | 24 | −16840.37685 | 5.7361 8.4378 | −2.157 | 0.0039 |
| Our DFT code | r2scan+rvv10 | 500 | Sr4N2H2S2 | 20.560 | 24 | −16840.37693 | 5.7420 8.4402 | −2.146 | 0.0050 |
| Our DFT code | r2scan+rvv10 | 500 | Sr4N2H2S2 | 20.672 | 24 | −16840.30096 | 5.7131 8.3476 | −2.269 | 0.0048 |
| Our DFT code | r2scan+rvv10 | 500 | Sr4N2H2S2 | 21.105 | 24 | −16840.05968 | 5.5502 8.0117 | −2.424 | 0.0080 |
| Our DFT code | r2scan+rvv10 | 500 | Sr4N2H2S2 | 20.812 | 24 | −16840.09382 | 5.7089 8.2079 | −2.566 | 0.0022 |
| Our DFT code | r2scan+rvv10 | 500 | Sr4N2H2S2 | 20.122 | 24 | −16840.15460 | 6.1103 8.6286 | −1.500 | 0.0044 |
| Our DFT code | r2scan+rvv10 | 500 | Sr4N2H2S2 | 19.951 | 24 | −16840.15596 | 6.1961 8.7342 | −1.086 | 0.0089 |
| Our DFT code | r2scan+rvv10 | 500 | Sr4N2H2S2 | 19.994 | 24 | −16840.15621 | 6.1640 8.7082 | −1.209 | 0.0053 |
| Our DFT code | r2scan+rvv10 | 500 | Sr4N2H2S2 | 19.988 | 24 | −16840.15623 | 6.1693 8.7122 | −1.187 | 0.0052 |
| Our DFT code | r2scan+rvv10 | 500 | Sr4N2H2S2 | 20.616 | 24 | −16840.33939 | 5.7274 8.3944 | −2.217 | 0.0089 |
| Our DFT code | r2scan+rvv10 | 500 | Sr4N2H2S2 | 20.891 | 24 | −16840.17163 | 5.6239 8.1690 | −2.162 | 0.0040 |
| Our DFT code | r2scan+rvv10 | 500 | Sr4N2H2S2 | 20.750 | 24 | −16840.17984 | 5.7132 8.2689 | −2.120 | 0.0078 |
| Our DFT code | r2scan+rvv10 | 500 | Sr4N2H2S2 | 20.257 | 24 | −16840.21883 | 5.9982 8.5984 | −1.904 | 0.0088 |
| Our DFT code | r2scan+rvv10 | 500 | Sr4N2H2S2 | 19.630 | 24 | −16840.20734 | 6.4104 8.9900 | −0.420 | 0.0094 |
| Our DFT code | r2scan+rvv10 | 500 | Sr4N2H2S2 | 19.932 | 24 | −16840.22994 | 6.1706 8.8000 | −1.207 | 0.0019 |
| Our DFT code | r2scan+rvv10 | 500 | Sr4N2H2S2 | 19.890 | 24 | −16840.23017 | 6.1960 8.8277 | −1.106 | 0.0026 |
| Our DFT code | r2scan+rvv10 | 500 | Sr4N2H2S2 | 20.782 | 24 | −16840.23364 | 5.6632 8.2483 | −2.073 | 0.0050 |
| Our DFT code | r2scan+rvv10 | 500 | Sr4N2H2S2 | 20.724 | 24 | −16840.23577 | 5.7078 8.2892 | −2.006 | 0.0105 |
| Our DFT code | r2scan+rvv10 | 500 | Sr4N2H2S2 | 20.615 | 24 | −16840.23853 | 5.7779 8.3707 | −1.950 | 0.0048 |
| Our DFT code | r2scan+rvv10 | 500 | Sr4N2H2S2 | 20.169 | 24 | −16840.25831 | 6.0374 8.6762 | −1.764 | 0.0063 |
| Our DFT code | r2scan+rvv10 | 500 | Sr4N2H2S2 | 19.567 | 24 | −16840.24102 | 6.4360 9.0615 | −0.365 | 0.0064 |
| Our DFT code | r2scan+rvv10 | 500 | Sr4N2H2S2 | 19.920 | 24 | −16840.26529 | 6.1678 8.8349 | −1.263 | 0.0085 |
| Our DFT code | r2scan+rvv10 | 500 | Sr4N2H2S2 | 19.860 | 24 | −16840.26572 | 6.2006 8.8716 | −1.088 | 0.0053 |
